# The linear electro-optic effect: Cs8Na8LiGaCuAgCl20, polymorph F2

The nominal charges in Cs8Na8LiGaCuAgCl20 are Cs +1, Na +1, Li +1, Ga +1, Cu +1, Ag +1 and Cl -1.

The state of this polymorph that was run is F2-1.

The modes are from r²SCAN+rVV10, and the response to a field from r²SCAN, in our DFT code.

A field changes the inverse of ε∞ by r times the field, which is the linear electro-optic effect. In a field too fast for the crystal to change its shape, r has two parts. The electrons' is −4d/n⁴ along a principal axis, from the second-harmonic tensor d that was calculated with the piezoelectricity. In pm/V, with the light's pairs xx, yy, zz, yz, xz and xy as rows and the field along x, y and z as columns, it is:

```
-0.184  -0.037   0.043
 0.076   0.076   0.125
-0.011  -0.226  -0.082
-0.117   0.129  -0.228
 0.044  -0.117  -0.011
-0.038   0.078  -0.118
```

The ions' part comes from modes that both carry a dipole p and have a Raman tensor R. A field E moves the mode by p·E/ω², which changes ε∞ by 4πR/V times that. The dipoles and tensors are those calculated for the infrared and Raman spectra. Each mode gives the following to r₃₁, the largest entry of the whole, and to its own largest entry, in pm/V:

| cm⁻¹ | Symmetry | Size of p (e/√amu) | Size of R (Å²/√amu) | To r₃₁ | Its largest |
| --- | --- | --- | --- | --- | --- |
| 25.7 | A | 0.0454 | 0.161 | 0.0011 | 0.2617 |
| 27.6 | A | 0.0541 | 0.136 | 0.0094 | 0.3177 |
| 32.2 | A | 0.0688 | 0.102 | -0.1004 | 0.1314 |
| 34.3 | A | 0.0756 | 0.082 | 0.0799 | 0.1155 |
| 36.2 | A | 0.0520 | 0.154 | -0.1304 | 0.1304 |
| 38.9 | A | 0.0512 | 0.179 | -0.0727 | 0.1129 |
| 41.5 | A | 0.0451 | 0.160 | -0.0051 | 0.1455 |
| 41.9 | A | 0.0296 | 0.148 | -0.0415 | 0.0437 |
| 44.2 | A | 0.0864 | 0.088 | -0.0673 | 0.0673 |
| 44.9 | A | 0.0797 | 0.230 | -0.0921 | 0.2243 |
| 46.4 | A | 0.0667 | 0.159 | -0.1278 | 0.1278 |
| 48.6 | A | 0.0353 | 0.171 | -0.0206 | 0.0440 |
| 48.9 | A | 0.0445 | 0.097 | -0.0068 | 0.0404 |
| 50.1 | A | 0.0520 | 0.156 | -0.0497 | 0.0910 |
| 52.3 | A | 0.0494 | 0.157 | 0.0064 | 0.0516 |
| 52.9 | A | 0.0342 | 0.295 | 0.0267 | 0.0709 |
| 54.1 | A | 0.0522 | 0.148 | 0.0221 | 0.0469 |
| 54.9 | A | 0.0738 | 0.249 | 0.0912 | 0.1001 |
| 56.1 | A | 0.1126 | 0.146 | -0.0879 | 0.0879 |
| 56.8 | A | 0.0350 | 0.137 | 0.0363 | 0.0363 |
| 57.8 | A | 0.1066 | 0.175 | -0.0362 | 0.1481 |
| 59.5 | A | 0.0568 | 0.151 | 0.0217 | 0.0485 |
| 61.6 | A | 0.0740 | 0.192 | 0.0173 | 0.0776 |
| 62.1 | A | 0.0948 | 0.135 | 0.0295 | 0.0578 |
| 63.5 | A | 0.0570 | 0.265 | 0.0188 | 0.0661 |
| 65.3 | A | 0.0504 | 0.250 | -0.0851 | 0.0851 |
| 67.3 | A | 0.0569 | 0.185 | -0.0057 | 0.0721 |
| 68.1 | A | 0.0750 | 0.182 | -0.0460 | 0.0460 |
| 70.5 | A | 0.1169 | 0.295 | -0.0235 | 0.2090 |
| 72.5 | A | 0.2228 | 0.238 | 0.0758 | 0.1321 |
| 74.1 | A | 0.1584 | 0.375 | 0.1761 | 0.2371 |
| 75.1 | A | 0.0581 | 0.305 | -0.0166 | 0.0562 |
| 76.7 | A | 0.2328 | 0.438 | -0.3814 | 0.4398 |
| 78.7 | A | 0.1462 | 0.115 | 0.0159 | 0.0463 |
| 80.0 | A | 0.0905 | 0.192 | -0.0042 | 0.0380 |
| 81.2 | A | 0.0535 | 0.106 | -0.0042 | 0.0199 |
| 82.9 | A | 0.0599 | 0.159 | -0.0136 | 0.0227 |
| 83.9 | A | 0.2611 | 0.152 | 0.1239 | 0.1239 |
| 87.1 | A | 0.2323 | 0.180 | 0.0219 | 0.0791 |
| 87.7 | A | 0.0543 | 0.258 | -0.0165 | 0.0389 |
| 90.2 | A | 0.0964 | 0.382 | -0.0428 | 0.1357 |
| 90.5 | A | 0.1853 | 0.112 | -0.0089 | 0.0408 |
| 92.0 | A | 0.1486 | 0.235 | 0.0126 | 0.1092 |
| 93.8 | A | 0.0815 | 0.177 | 0.0109 | 0.0359 |
| 94.5 | A | 0.2219 | 0.211 | 0.0397 | 0.0976 |
| 97.5 | A | 0.2087 | 0.180 | 0.0234 | 0.0851 |
| 98.2 | A | 0.2656 | 0.209 | -0.0459 | 0.1038 |
| 99.5 | A | 0.0912 | 0.213 | -0.0012 | 0.0419 |
| 100.5 | A | 0.2874 | 0.178 | -0.0231 | 0.0975 |
| 102.0 | A | 0.1812 | 0.217 | 0.0974 | 0.0974 |
| 103.6 | A | 0.1777 | 0.359 | -0.0234 | 0.1330 |
| 104.9 | A | 0.0556 | 0.220 | -0.0126 | 0.0245 |
| 106.0 | A | 0.0658 | 0.243 | 0.0018 | 0.0377 |
| 109.3 | A | 0.1433 | 0.182 | -0.0305 | 0.0522 |
| 109.8 | A | 0.0947 | 0.216 | -0.0370 | 0.0380 |
| 111.0 | A | 0.0726 | 0.241 | -0.0031 | 0.0394 |
| 111.9 | A | 0.1225 | 0.167 | -0.0189 | 0.0237 |
| 114.1 | A | 0.1494 | 0.297 | -0.0608 | 0.0743 |
| 115.4 | A | 0.0810 | 0.063 | 0.0003 | 0.0066 |
| 118.2 | A | 0.1100 | 0.431 | 0.0079 | 0.0663 |
| 118.6 | A | 0.1919 | 0.254 | 0.0517 | 0.0621 |
| 119.8 | A | 0.1071 | 0.322 | -0.0327 | 0.0521 |
| 120.8 | A | 0.2612 | 0.344 | -0.0480 | 0.1010 |
| 123.7 | A | 0.1699 | 0.497 | 0.0165 | 0.1134 |
| 125.0 | A | 0.1459 | 0.286 | 0.0258 | 0.0405 |
| 126.6 | A | 0.1931 | 0.321 | -0.0243 | 0.0643 |
| 129.6 | A | 0.1484 | 0.197 | 0.0238 | 0.0380 |
| 129.9 | A | 0.2881 | 0.347 | 0.1010 | 0.1368 |
| 130.7 | A | 0.1117 | 0.302 | 0.0053 | 0.0446 |
| 133.2 | A | 0.1825 | 0.274 | 0.0030 | 0.0583 |
| 136.9 | A | 0.1484 | 0.200 | -0.0118 | 0.0314 |
| 139.1 | A | 0.1547 | 0.428 | -0.0669 | 0.0702 |
| 140.1 | A | 0.2901 | 0.191 | 0.0287 | 0.0647 |
| 141.7 | A | 0.1194 | 0.293 | -0.0003 | 0.0422 |
| 143.6 | A | 0.0268 | 0.347 | 0.0013 | 0.0151 |
| 144.5 | A | 0.1953 | 0.317 | 0.0183 | 0.0581 |
| 146.6 | A | 0.1265 | 0.294 | -0.0118 | 0.0370 |
| 148.3 | A | 0.1937 | 0.276 | -0.0008 | 0.0455 |
| 149.7 | A | 0.3494 | 0.384 | 0.1506 | 0.1506 |
| 152.3 | A | 0.0571 | 0.355 | 0.0009 | 0.0133 |
| 152.6 | A | 0.2157 | 0.252 | 0.0061 | 0.0417 |
| 156.6 | A | 0.1329 | 0.501 | 0.0070 | 0.0922 |
| 158.2 | A | 0.2364 | 0.227 | 0.0207 | 0.0422 |
| 160.4 | A | 0.0981 | 0.426 | -0.0127 | 0.0308 |
| 161.9 | A | 0.2184 | 0.354 | -0.0013 | 0.0563 |
| 163.4 | A | 0.3164 | 0.230 | -0.0050 | 0.0653 |
| 165.7 | A | 0.3373 | 0.239 | -0.0203 | 0.0561 |
| 167.6 | A | 0.2798 | 0.293 | -0.0061 | 0.0712 |
| 169.5 | A | 0.2527 | 0.413 | -0.0457 | 0.0609 |
| 169.7 | A | 0.0239 | 0.360 | 0.0000 | 0.0057 |
| 174.1 | A | 0.3001 | 0.188 | 0.0192 | 0.0288 |
| 174.4 | A | 0.3836 | 0.263 | -0.0139 | 0.0603 |
| 177.9 | A | 0.2931 | 0.532 | 0.0447 | 0.1180 |
| 182.2 | A | 0.0555 | 1.111 | 0.0301 | 0.0344 |
| 186.6 | A | 0.2553 | 0.427 | -0.0247 | 0.0614 |
| 188.7 | A | 0.2620 | 0.157 | 0.0125 | 0.0271 |
| 190.7 | A | 0.4024 | 0.236 | 0.0248 | 0.0503 |
| 193.4 | A | 0.2032 | 0.691 | -0.1205 | 0.1205 |
| 195.5 | A | 0.2597 | 0.486 | 0.0021 | 0.0899 |
| 198.6 | A | 0.1395 | 0.213 | 0.0035 | 0.0187 |
| 199.4 | A | 0.1698 | 0.289 | -0.0186 | 0.0319 |
| 202.8 | A | 0.3587 | 0.171 | -0.0042 | 0.0325 |
| 204.1 | A | 0.2596 | 0.192 | 0.0023 | 0.0252 |
| 207.8 | A | 0.3461 | 0.244 | 0.0033 | 0.0344 |
| 211.7 | A | 0.3612 | 0.207 | -0.0010 | 0.0444 |
| 218.2 | A | 0.2425 | 0.456 | 0.0047 | 0.0673 |
| 218.9 | A | 0.1314 | 0.175 | 0.0000 | 0.0092 |
| 220.8 | A | 0.1802 | 0.216 | 0.0004 | 0.0225 |
| 228.8 | A | 0.3387 | 0.195 | 0.0005 | 0.0449 |
| 237.0 | A | 0.3895 | 1.013 | 0.0226 | 0.1699 |
| 248.3 | A | 0.3318 | 0.182 | 0.0069 | 0.0268 |
| 263.2 | A | 0.1027 | 0.598 | -0.0017 | 0.0308 |
| 283.1 | A | 0.4189 | 1.497 | 0.0212 | 0.2199 |
| 286.7 | A | 0.1798 | 0.320 | -0.0062 | 0.0157 |
| 300.9 | A | 0.4222 | 0.386 | 0.0171 | 0.0354 |
| 373.2 | A | 0.4333 | 0.261 | 0.0024 | 0.0204 |
| 400.1 | A | 0.4239 | 0.314 | -0.0025 | 0.0182 |

Together with the electrons' part, the tensor at zero strain is:

```
 0.401  -0.213   0.261
 0.484  -0.159   0.379
-0.589  -0.560   0.042
-0.285   0.429  -0.373
 0.037  -0.299  -0.138
 0.221   0.049  -0.333
```

So r₃₁ is -0.011 from the electrons plus -0.578 from the ions, or -0.589 pm/V. The estimate for d gives an error of 0.001, an error of 0.159 Å² in each atom's Raman slopes 0.171, the tests of the frequencies 0.000 and the error of ε∞ 0.001, which is 0.171 in quadrature. A slow field also strains the crystal, which adds a part that isn't included. The light's frequency is taken as zero.

The error bars are numerical, and rounded up. They leave out the functional's own error, which is usually the larger, and all effects of temperature.
